# Local structure and the atoms' vibrations: Sn4B6Pb5O18, polymorph S98

The nominal charges in Sn4B6Pb5O18 are Sn +2, B +3, Pb +2 and O -2.

Local structure and the atoms' vibrations of polymorph S98: near contacts, from the learned potential's harmonic phonons
| Pair | Contacts in the primitive cell | Mean length (Å) | Static variance (Å²) | Thermal σ² at 20 K (Å²) | At 300 K | Range of lengths (Å) | Range of σ² at 300 K |
| --- | --- | --- | --- | --- | --- | --- | --- |
| B–O | 18 | 1.376 | 0.0001 | 0.0022 | 0.0023 | 1.352 to 1.397 | 0.0021 to 0.0024 |
| Sn–O | 12 | 2.073 | 0.0003 | 0.0025 | 0.0036 | 2.046 to 2.096 | 0.0032 to 0.0041 |
| Pb–O | 24 | 2.476 | 0.0382 | 0.0044 | 0.0155 | 2.188 to 2.867 | 0.0043 to 0.0503 |

The atoms' vibrations in S98, where β is the reduced partition function ratio for a nominal isotope one unit heavier than the element's mean mass
| Element | Kinetic energy at 300 K (meV) | Mean force constant (N/m) | 1000 ln β per mass unit at 300 K | At 600 K |
| --- | --- | --- | --- | --- |
| B | 88.74 | 611 | 163.65 | 51.86 |
| O | 57.62 | 303 | 42.87 | 12.59 |
| Sn | 41.06 | 228 | 0.74 | 0.19 |
| Pb | 39.51 | 125 | 0.14 | 0.03 |

Limits and warnings
The motion is harmonic, so the peaks are symmetric. These values have no error bar of their own.
With the force constants interpolated between the supercell's own wave vectors, S98 has imaginary modes down to 0.16i THz, which are left out of any sum that meets them. At q = (0, 1/8, 1/8) in the conventional cell's reciprocal axes, interpolation gives 0.16i THz, and a supercell that holds that wave vector gives 0.17 THz. So that mode is an artefact of the interpolation.
In S98 61% of the rms force at 600 K isn't harmonic, so its values at that temperature and above are rough.
For O in S98 46% of the rms force isn't harmonic at 300 K, so that element's motion is rough from there.
No separate long-range electric term is added to the phonons, so the splitting of longitudinal from transverse optical modes is missing at Γ and rough near it.
Neutrons are strongly absorbed by natural B, and that absorption is left out.

Wall time and hardware
The phonons, the pair distributions and the neutron spectra together, in the learned potential, for S98 (33 atoms in the cell): 51 s on one H100 and 20 CPU cores, both shared with up to five other calculations.
